# Excerpts of the magnetic runs: BeCr2Pt2F12 (part 3 of 3)

These runs are our DFT code's, and start from VASP's structure. Unless another functional is named they are based on r²SCAN, with a Hubbard U where the polymorph has one.

The nominal charges in BeCr2Pt2F12 are Be +2, Cr +3, Pt +2 and F -1.

U by element, polymorph S4. The U used comes from the state before the last search, as the mean over that element's sites, and the last column is how far it moves when recalculated in that search's lowest state
element  U used (eV)  from             change (eV)
Cr       2.96         linear response  0.02
Pt       2.79         linear response  -0.01

Occupation-matrix control in r²SCAN+U, polymorph S4, Cr with 3 electrons: 12 of 12 starts converged, and the lowest 10 end within 1 meV an ion of each other
above lowest (eV an ion)  gap (eV)  moments (μB)
0.0000                    2.76      Cr |m| 2.42 to 2.42 Pt |m| 0.00 to 0.00

Occupation-matrix control in r²SCAN+U, polymorph S4, Pt with 8 electrons: 12 of 12 starts converged, and the lowest 12 end within 1 meV an ion of each other
above lowest (eV an ion)  gap (eV)  moments (μB)
0.0000                    2.76      Cr |m| 2.42 to 2.42 Pt |m| 0.00 to 0.00

U-ramping in r²SCAN+U, polymorph S4
share of U  E (eV)         gap (eV)
0           -124967.92641  1.651
0.1         -124966.46147  1.757
0.2         -124965.01227  1.863
0.4         -124962.15904  2.079
0.6         -124959.36314  2.302
0.8         -124956.62167  2.528
1           -124953.93228  2.761

The routes to the ground state at that U, polymorph S4. Each is named for its start, which the run is free to leave. The fillings tried have the nominal charge's count of electrons, or one within an electron of it. Where none of them beat the state that the search began with, an element's lowest filling is that state's
route                          E (eV)         gap (eV)  moments (μB)
lowest of all                  -124953.93228  2.76      Cr +2.42,+2.42,+2.42,+2.42,+2.42,+2.42 Pt +0.00,+0.00,+0.00,+0.00,+0.00,+0.00
each element's lowest filling  -124953.93227  2.761     Cr +2.42,+2.42,+2.42,+2.42,+2.42,+2.42 Pt +0.00,+0.00,+0.00,+0.00,+0.00,+0.00
Our code's search              -124953.93228  2.76      Cr +2.42,+2.42,+2.42,+2.42,+2.42,+2.42 Pt +0.00,+0.00,+0.00,+0.00,+0.00,+0.00
U-ramping                      -124953.93228  2.761     Cr +2.42,+2.42,+2.42,+2.42,+2.42,+2.42 Pt +0.00,+0.00,+0.00,+0.00,+0.00,+0.00

Unlike fillings after relaxation of the cell and atoms in r²SCAN+U+D4, polymorph S4. The spin orders are calculated on filling 1
state      atoms  volume (Å³ an atom)  space group  E (eV)         gap (eV)  moments (μB)
filling 1  51     12.447               C2           -124957.27088  2.622     Cr +2.43,+2.43,+2.43,+2.43,+2.43,+2.43 Pt +0.00,+0.00,+0.00,+0.00,+0.00,+0.00
filling 2  51     12.421               C2           -124949.52701  3.021     Cr +0.82,+0.82,+0.82,+0.82,+0.82,+0.82 Pt -0.00,-0.00,-0.00,-0.00,-0.00,-0.00

The same in HSE06+D4, polymorph S4
state      E (eV)        gap (eV)  moments (μB)
filling 1  -124807.6037  2.991     Cr +2.44,+2.43,+2.44,+2.44,+2.43,+2.44 Pt +0.00,+0.00,+0.00,+0.00,+0.00,+0.00
filling 2  -124800.6772  3.404     Cr +0.82,+0.81,+0.82,+0.82,+0.81,+0.82 Pt -0.00,-0.00,-0.00,-0.00,-0.00,-0.00

The primitive cell to which the supercells and wavevectors below refer, and its spins, polymorph S4
a =  -0.0000   3.8408  -0.0002  (Å; length 3.841)
b =  -3.6337  -0.0005  12.4096  (Å; length 12.931)
c =  13.3248  -1.9204  -0.0205  (Å; length 13.463)
element  fractional position   moment (μB)
Cr       0.9303 0.8255 0.7858  +2.43
Cr       0.8275 0.1737 0.5473  +2.43
Cr       0.6320 0.8257 0.1197  +2.43
Cr       0.5125 0.1741 0.8806  +2.43
Cr       0.2804 0.8260 0.4530  +2.43
Cr       0.1450 0.1743 0.2146  +2.43

Collinear spin orders in r²SCAN+U, polymorph S4: the lowest 14 of 29, each against parallel spins in its own supercell (rows of the matrix on the primitive cell)
supercell    spins         above parallel (meV a primitive cell)  gap (eV)
101/011/002  udddudduuudu  -77.541                                3.09
101/011/002  uudduddduudu  -77.500                                3.09
101/010/002  uuduuudduddd  -77.474                                3.09
101/011/002  uduuuddudddu  -77.404                                3.09
101/011/002  uduudddudduu  -77.391                                3.09
101/010/002  uuuduudddudd  -77.335                                3.09
101/010/002  uduuuddudddu  -77.278                                3.09
101/011/002  uuudduddduud  -77.266                                3.09
101/011/002  uuuduudddudd  -77.221                                3.09
101/010/002  udddudduuudu  -77.167                                3.09
101/011/002  udduuuduuddd  -77.126                                3.09
101/011/002  uuduuudduddd  -77.111                                3.09
100/011/002  udududdududu  0.679                                  2.67
100/010/001  uuuudu        0.975                                  2.65

The order that is called the lowest from here on, polymorph S4
udddudduuudu in 101/011/002

Heisenberg fit, E = −Σ J s·s′ over pairs of unit spins within 8.75 Å, polymorph S4: 29 orders, rms energy 49.752 meV, rms miss of an order that is left out 0.046 meV
pair   distance (Å)  pairs a cell  J (meV)         error (meV)
Cr–Cr  3.84–3.84     6             -6.562          0.002
Cr–Cr  4.68–4.72     4             0.069           0.005
Cr–Cr  4.79–4.81     8             0.081           0.005
Cr–Cr  4.86–4.90     6             0.085           0.009
Cr–Cr  6.18–6.21     6             0.033           0.002
Cr–Cr  7.10–7.10     2             -0.042          0.007
Cr–Cr  7.17–7.22     8             -0.014          0.008
Cr–Cr  7.24–7.26     4             0.003           0.005
Cr–Cr  7.29–7.33     14            0.001           0.002
Cr–Cr  7.38–7.39     2             -0.020          0.008
Cr–Cr  7.68–7.68     6             not determined
Cr–Cr  8.12–8.12     3             0.001           0.004

Our DFT code, HSE06, polymorph S4, the lowest order, run in supercell 101/011/002
Crystal: 102 atoms, lattice volume = 1269.612 Å³
Magnetization: 0.0000 μB (450.0000 up, 450.0000 down)
Absolute magnetization: 37.4771 μB (∫|ρ↑−ρ↓|, with the PAW one-centre terms)
E sigma→0 (E₀):  -249601.513888 eV

Our DFT code, HSE06, polymorph S4, a rival (uudduddduudu in 101/011/002), run in supercell 101/011/002
Crystal: 102 atoms, lattice volume = 1269.612 Å³
Magnetization: 0.0000 μB (450.0000 up, 450.0000 down)
Absolute magnetization: 37.4751 μB (∫|ρ↑−ρ↓|, with the PAW one-centre terms)
E sigma→0 (E₀):  -249601.513881 eV

That rival above the lowest order, polymorph S4. It is the closest among the orders that fit one supercell with the lowest, kept their moments before the hybrid and differ from it in the fitted pairs' alignments. The hybrid's difference is rounded to a hundredth of a meV
functional  meV a primitive cell
r²SCAN+U    0.041
HSE06       0.000

Classical Monte Carlo on the fitted couplings, without anisotropy, polymorph S4. Those that aren't determined keep the damped fit's own values. The order parameter m is the root of the spins' share in their strongest wavevector, and the other columns are the largest cell's. χ is from the net moment's mean square with nothing subtracted, so in a cell with a net moment it grows with the cell
T (K)  m, 240 spins  m, 1344 spins  m, 4320 spins  C (k_B a spin)  χ (μB/T a spin)  net moment / saturation  wavevector
1.06   0.661         0.448          0.306          1.02            0.0076           0.001                    0.5 0.167 0.667
1.41   0.599         0.417          0.356          0.95            0.00889          0.001                    0.5 0 0.167
1.88   0.582         0.463          0.426          1.00            0.00842          0.002                    0.5 0 0.167
2.32   0.579         0.414          0.301          1.17            0.00982          0.002                    0.5 0 0.333
3.08   0.576         0.388          0.290          0.97            0.00894          0.002                    0.5 0.333 0.667

Peaks in that Monte Carlo, polymorph S4
spins  peak of m's variance (K)  maximum of smoothed C (K)  its height (k_B a spin)
240    1.37                      1.32                       1.10
1344   2.15                      1.06                       1.08
4320   1.52                      3.55                       1.14
peak of m's variance for 8 sets of couplings drawn from the fit's errors, each cooled through half as many temperatures, 240 spins (K): 2.28, 1.65, 1.64, 3.92, 2.07, 1.23, 3.84, 1.58
their standard deviation (K): 1.04
m at the lowest temperature (1.06 K), from the smallest cell to the largest: 0.661, 0.448, 0.306
the largest cell's strongest wavevector at the 6 temperatures below the peak: 0.5 0 0.167 at 2; 0.5 0 0.333 at 2; 0.5 0.167 0.667 at 1; 0.5 0.167 0.833 at 1
its highest m there: 0.374, too low to establish an order with one wavevector

The lowest order after its own relaxation in r²SCAN+U+D4, polymorph S4. A supercell has its own k-mesh, so this energy doesn't compare with the primitive cell's
state         atoms  volume (Å³ an atom)  space group  E (eV)         gap (eV)  moments (μB)
lowest order  102    12.437               C2           -249914.69909  3.092     Cr |m| 2.43 to 2.43 Pt |m| 0.00 to 0.00



Our DFT code, the lowest of the runs with spin–orbit coupling, polymorph S4. Fully relativistic potentials give this energy a zero of its own.
  R²SCAN+U gives a shell that isn't half full too little orbital moment, in an f shell by several times, so its orbital and total
  moments here are unreliable
Magnetization: |M| = 0.0000 μB,  M = (-0.0000, -0.0000, -0.0000) μB
E sigma→0 (E₀):  -249594.820226 eV
--- Hubbard shell moments (per corrected site; Tr N in electrons; μ in μ_B) ---
  shell 0 (Cr): Tr N=3.9442  μ_S=(+0.9667, +0.2037, +2.5992)  μ_L=(-0.0092, -0.0017, -0.0263)  μ=(+0.9575, +0.2019, +2.5728)
  shell 1 (Cr): Tr N=3.9436  μ_S=(-0.9663, -0.2039, -2.5983)  μ_L=(+0.0093, +0.0021, +0.0263)  μ=(-0.9570, -0.2018, -2.5719)
  shell 2 (Cr): Tr N=3.9444  μ_S=(-0.9666, -0.2037, -2.5989)  μ_L=(+0.0091, +0.0012, +0.0262)  μ=(-0.9575, -0.2026, -2.5727)
  shell 3 (Cr): Tr N=3.9443  μ_S=(-0.9666, -0.2038, -2.5990)  μ_L=(+0.0092, +0.0021, +0.0263)  μ=(-0.9574, -0.2017, -2.5728)
  shell 4 (Cr): Tr N=3.9436  μ_S=(+0.9664, +0.2037, +2.5984)  μ_L=(-0.0092, -0.0012, -0.0263)  μ=(+0.9572, +0.2025, +2.5721)
  (the other shells' lines are left out)



Our DFT code, high-frequency dielectric tensor by linear response in HSE06, polymorph S4, and the hybrid's share of exact exchange
  2.568    0.003    0.065
  0.003    2.675    0.002
  0.065    0.002    2.854
3 / trace = 3 / 8.098 = 0.37
Our DFT code warned that the k-mesh looks too coarse for this response.

On the structure relaxed in r2SCAN+EpsX+D4, polymorph S4 (102 atoms, C2, 12.186 Å³ an atom). The gaps are between the points of a coarse k-mesh, and so are upper limits
method and order                E (eV)         gap (eV)  net moment (μB)  moments (μB)
r2SCAN+EpsX+D4, lowest order    -249826.68643  6.165     0.0              Cr |m| 2.44 to 2.44 Pt |m| 0.00 to 0.00
r2SCAN+EpsX+D4, parallel spins  -249826.54051  5.861     36.0             Cr |m| 2.44 to 2.44 Pt |m| 0.00 to 0.00
HSE06+D4, lowest order          -249615.55422  3.541     0.0              Cr |m| 2.40 to 2.41 Pt |m| 0.00 to 0.00

The lowest order's own cell after that relaxation, and its moments over 0.3 μB, polymorph S4
a =   0.0000  -7.5867  -0.0001  (Å; length 7.587)
b =  13.2657   1.8966   0.0062  (Å; length 13.401)
c =  -3.5928   3.7936  12.3485  (Å; length 13.408)
element  fractional position   moment (μB)
Cr       0.8391 0.7862 0.8255  +2.44
Cr       0.4451 0.5467 0.1737  -2.44
Cr       0.6552 0.1202 0.8256  -2.44
Cr       0.7695 0.8801 0.1741  -2.44
Cr       0.9980 0.4537 0.8261  +2.44
Cr       0.6205 0.2141 0.1743  -2.44
Cr       0.3391 0.7862 0.8255  -2.44
Cr       0.9451 0.5467 0.1737  +2.44
Cr       0.1552 0.1202 0.8256  +2.44
Cr       0.2695 0.8801 0.1741  +2.44
Cr       0.4980 0.4537 0.8261  -2.44
Cr       0.1205 0.2141 0.1743  +2.44

Starting structure, polymorph S5, as r²SCAN+rVV10 relaxed it
atoms  volume (Å³ an atom)
17     12.212

Our DFT code, linear response in r²SCAN+U, polymorph S5, in a first state, with U in = Cr 4.0 eV, Pt 4.0 eV, cell repeated 2×2×1
Crystal: 68 atoms, lattice volume = 830.418 Å³
Cr (atom 13 and its equivalents): n₀ = 3.9185, χ₀ = -0.1565 eV⁻¹, χ = -0.1057 eV⁻¹, U = 3.072 eV
Cr (atom 14 and its equivalents): n₀ = 3.9185, χ₀ = -0.1565 eV⁻¹, χ = -0.1057 eV⁻¹, U = 3.072 eV
Pt (atom 15 and its equivalents): n₀ = 8.4157, χ₀ = -0.1132 eV⁻¹, χ = -0.0861 eV⁻¹, U = 2.777 eV
Pt (atom 16 and its equivalents): n₀ = 8.4157, χ₀ = -0.1132 eV⁻¹, χ = -0.0861 eV⁻¹, U = 2.777 eV

Our DFT code, linear response in r²SCAN+U, polymorph S5, in the lowest state of the search below, with U in = Cr 3.07 eV, Pt 2.78 eV, cell repeated 2×2×1
Crystal: 68 atoms, lattice volume = 830.418 Å³
Cr (atom 13 and its equivalents): n₀ = 3.9451, χ₀ = -0.1637 eV⁻¹, χ = -0.1087 eV⁻¹, U = 3.087 eV
Cr (atom 14 and its equivalents): n₀ = 3.9451, χ₀ = -0.1637 eV⁻¹, χ = -0.1087 eV⁻¹, U = 3.087 eV
Pt (atom 15 and its equivalents): n₀ = 8.4126, χ₀ = -0.1256 eV⁻¹, χ = -0.0931 eV⁻¹, U = 2.763 eV
Pt (atom 16 and its equivalents): n₀ = 8.4126, χ₀ = -0.1257 eV⁻¹, χ = -0.0931 eV⁻¹, U = 2.763 eV

U by element, polymorph S5. The U used comes from the state before the last search, as the mean over that element's sites, and the last column is how far it moves when recalculated in that search's lowest state
element  U used (eV)  from             change (eV)
Cr       3.07         linear response  0.02
Pt       2.78         linear response  -0.02

Occupation-matrix control in r²SCAN+U, polymorph S5, Cr with 3 electrons: 12 of 12 starts converged, and the lowest 11 end within 1 meV an ion of each other
above lowest (eV an ion)  gap (eV)  moments (μB)
0.0000                    2.74      Cr +2.42,+2.42 Pt +0.00,+0.00

Occupation-matrix control in r²SCAN+U, polymorph S5, Pt with 8 electrons: 12 of 12 starts converged, and the lowest 12 end within 1 meV an ion of each other
above lowest (eV an ion)  gap (eV)  moments (μB)
0.0000                    2.74      Cr +2.42,+2.42 Pt +0.00,+0.00

U-ramping in r²SCAN+U, polymorph S5
share of U  E (eV)        gap (eV)
0           -41655.98467  1.613
0.1         -41655.48559  1.72
0.2         -41654.99193  1.827
0.4         -41654.0202   2.047
0.6         -41653.06823  2.27
0.8         -41652.13504  2.502
1           -41651.21983  2.739

The routes to the ground state at that U, polymorph S5. Each is named for its start, which the run is free to leave. The fillings tried have the nominal charge's count of electrons, or one within an electron of it. Where none of them beat the state that the search began with, an element's lowest filling is that state's
route                          E (eV)        gap (eV)  moments (μB)
lowest of all                  -41651.21983  2.74      Cr +2.42,+2.42 Pt +0.00,+0.00
each element's lowest filling  -41651.21983  2.741     Cr +2.42,+2.42 Pt +0.00,+0.00
Our code's search              -41651.21983  2.74      Cr +2.42,+2.42 Pt +0.00,+0.00
U-ramping                      -41651.21983  2.739     Cr +2.42,+2.42 Pt +0.00,+0.00

Unlike fillings after relaxation of the cell and atoms in r²SCAN+U+D4, polymorph S5. The spin orders are calculated on filling 1
state      atoms  volume (Å³ an atom)  space group  E (eV)        gap (eV)  moments (μB)
filling 1  17     12.431               C2           -41652.32291  2.645     Cr +2.43,+2.43 Pt +0.00,+0.00
filling 2  17     12.401               C2           -41649.73574  2.806     Cr +0.81,+0.82 Pt -0.00,+0.00

The same in HSE06+D4, polymorph S5
state      E (eV)        gap (eV)  moments (μB)
filling 1  -41602.52665  3.018     Cr +2.44,+2.44 Pt +0.00,+0.00
filling 2  -41600.21939  3.369     Cr +0.81,+0.82 Pt -0.00,+0.00

The primitive cell to which the supercells and wavevectors below refer, and its spins, polymorph S5
a =  -0.0004  -3.8406   0.0007  (Å; length 3.841)
b =  -4.4374   1.9199   0.0034  (Å; length 4.835)
c =  -0.8225   1.9225 -12.3993  (Å; length 12.574)
element  fractional position   moment (μB)
Cr       0.9452 0.5318 0.8264  +2.43
Cr       0.5866 0.4668 0.1739  +2.43

Collinear spin orders in r²SCAN+U, polymorph S5: the lowest 14 of 21, each against parallel spins in its own supercell (rows of the matrix on the primitive cell)
supercell    spins     above parallel (meV a primitive cell)  gap (eV)
102/011/004  udduuddu  -25.304                                3.09
102/013/004  uuuudddd  -25.301                                3.10
101/010/002  uddu      -25.234                                3.11
101/010/002  uudd      -25.209                                3.12
102/011/004  uudduudd  -25.161                                3.10
102/010/003  ududdu    -16.892                                2.96
102/010/003  uuuudd    -16.777                                2.93
101/011/003  uuduud    -16.703                                2.94
102/012/003  uuuudd    -16.698                                2.94
102/012/003  ududdu    -16.646                                2.97
101/011/003  uuuddd    -16.640                                2.97
101/010/004  uuuddddu  -12.737                                2.99
101/010/004  uuuudddd  -12.727                                2.98
101/010/004  ududdudu  -12.559                                3.00

The order that is called the lowest from here on, polymorph S5
uddu in 101/010/002
It lies 0.069 meV a primitive cell above udduuddu in 102/011/004, and is taken because a near-tie goes to the earlier supercell in a fixed list, and to parallel spins.

Heisenberg fit, E = −Σ J s·s′ over pairs of unit spins within 8.75 Å, polymorph S5: 21 orders, rms energy 15.959 meV, rms miss of an order that is left out 0.012 meV
pair   distance (Å)  pairs a cell  J (meV)  error (meV)
Cr–Cr  3.84–3.84     2             -6.415   0.002
Cr–Cr  4.72–4.72     2             0.055    0.003
Cr–Cr  4.83–4.84     4             0.064    0.001
Cr–Cr  6.18–6.19     2             0.034    0.002
Cr–Cr  7.19–7.19     2             -0.001   0.002
Cr–Cr  7.27–7.29     8             0.000    0.001
Cr–Cr  7.68–7.68     2             -0.030   0.002
Cr–Cr  8.13–8.13     1             0.002    0.004

Our DFT code, HSE06, polymorph S5, the lowest order, run in supercell 101/010/002
Crystal: 34 atoms, lattice volume = 422.662 Å³
Magnetization: 0.0000 μB (150.0000 up, 150.0000 down)
Absolute magnetization: 12.4956 μB (∫|ρ↑−ρ↓|, with the PAW one-centre terms)
E sigma→0 (E₀):  -83200.484377 eV

Our DFT code, HSE06, polymorph S5, a rival (uudd in 101/010/002), run in supercell 101/010/002
Crystal: 34 atoms, lattice volume = 422.662 Å³
Magnetization: 0.0000 μB (150.0000 up, 150.0000 down)
Absolute magnetization: 12.4951 μB (∫|ρ↑−ρ↓|, with the PAW one-centre terms)
E sigma→0 (E₀):  -83200.484337 eV

That rival above the lowest order, polymorph S5. It is the closest among the orders that fit one supercell with the lowest, kept their moments before the hybrid and differ from it in the fitted pairs' alignments. The hybrid's difference is rounded to a hundredth of a meV
functional  meV a primitive cell
r²SCAN+U    0.026
HSE06       0.020
other orders that lie below that rival in r²SCAN+U and weren't run in HSE06: 2, the nearest within 0.067 meV of the lowest

Classical Monte Carlo on the fitted couplings, without anisotropy, polymorph S5. The order parameter m is the root of the spins' share in their strongest wavevector, and the other columns are the largest cell's. χ is from the net moment's mean square with nothing subtracted, so in a cell with a net moment it grows with the cell
T (K)  m, 320 spins  m, 1344 spins  m, 3840 spins  C (k_B a spin)  χ (μB/T a spin)  net moment / saturation  wavevector
1.03   0.643         0.647          0.603          0.81            0.00915          0.001                    0.5 0.25 0.167
1.37   0.581         0.488          0.451          1.04            0.00798          0.001                    0.5 0.25 0.167
1.82   0.529         0.389          0.449          0.94            0.00791          0.002                    0.5 0.25 0.333
2.25   0.490         0.362          0.340          1.13            0.00927          0.002                    0.5 0.25 0.167
2.98   0.466         0.299          0.281          1.12            0.00875          0.002                    0.5 0.25 0.5
3.96   0.453         0.298          0.218          0.98            0.0103           0.003                    0.5 0.25 0.5
5      0.421         0.286          0.206          0.94            0.00973          0.003                    0.5 0.25 0

Peaks in that Monte Carlo, polymorph S5
spins  peak of m's variance (K)  maximum of smoothed C (K)  its height (k_B a spin)
320    1.34                      5.25                       1.13
1344   1.11                      14.1                       1.11
3840   2.26                      13.2                       1.18
peak of m's variance for 8 sets of couplings drawn from the fit's errors, each cooled through half as many temperatures, 320 spins (K): 2.46, 1.81, 1.77, 1.82, 1.67, 1.19, 2.45, 1.55
their standard deviation (K): 0.43
m at the lowest temperature (1.03 K), from the smallest cell to the largest: 0.643, 0.647, 0.603
the largest cell's strongest wavevector at the 13 temperatures below the peak: 0.5 0.25 0.167 at 11; 0.5 0.25 0.333 at 2
its highest m there: 0.603, too low to establish an order with one wavevector

The lowest order after its own relaxation in r²SCAN+U+D4, polymorph S5. A supercell has its own k-mesh, so this energy doesn't compare with the primitive cell's
state         atoms  volume (Å³ an atom)  space group  E (eV)        gap (eV)  moments (μB)
lowest order  34     12.422               C2           -83304.70122  3.178     Cr +2.43,-2.43,-2.43,+2.43 Pt -0.00,+0.00,+0.00,-0.00



Our DFT code, the lowest of the runs with spin–orbit coupling, polymorph S5. Fully relativistic potentials give this energy a zero of its own.
  R²SCAN+U gives a shell that isn't half full too little orbital moment, in an f shell by several times, so its orbital and total
  moments here are unreliable
Magnetization: |M| = 0.0000 μB,  M = (-0.0000, -0.0000, -0.0000) μB
E sigma→0 (E₀):  -83198.071101 eV
--- Hubbard shell moments (per corrected site; Tr N in electrons; μ in μ_B) ---
  shell 0 (Cr): Tr N=3.9407  μ_S=(+0.4393, -1.2811, +2.4310)  μ_L=(-0.0039, +0.0106, -0.0244)  μ=(+0.4354, -1.2704, +2.4066)
  shell 1 (Cr): Tr N=3.9409  μ_S=(-0.4392, +1.2813, -2.4311)  μ_L=(+0.0045, -0.0100, +0.0246)  μ=(-0.4348, +1.2713, -2.4066)
  shell 2 (Pt): Tr N=8.3856  μ_S=(+0.0022, -0.0017, -0.0036)  μ_L=(+0.0030, -0.0012, -0.0025)  μ=(+0.0052, -0.0028, -0.0061)
  shell 3 (Pt): Tr N=8.3856  μ_S=(+0.0004, -0.0040, -0.0009)  μ_L=(+0.0037, -0.0053, -0.0002)  μ=(+0.0042, -0.0093, -0.0011)
  shell 4 (Cr): Tr N=3.9407  μ_S=(-0.4393, +1.2811, -2.4310)  μ_L=(+0.0039, -0.0106, +0.0244)  μ=(-0.4354, +1.2704, -2.4066)
  (the other shells' lines are left out)



Our DFT code, high-frequency dielectric tensor by linear response in HSE06, polymorph S5, and the hybrid's share of exact exchange
  2.579    0.005    0.059
  0.005    2.690    0.008
  0.059    0.008    2.857
3 / trace = 3 / 8.126 = 0.369
Our DFT code warned that the k-mesh looks too coarse for this response.

On the structure relaxed in r2SCAN+EpsX+D4, polymorph S5 (34 atoms, C2, 12.164 Å³ an atom). The gaps are between the points of a coarse k-mesh, and so are upper limits
method and order                E (eV)        gap (eV)  net moment (μB)  moments (μB)
r2SCAN+EpsX+D4, lowest order    -83275.64741  6.187     0.0              Cr +2.44,-2.44,-2.44,+2.44 Pt -0.00,+0.00,+0.00,-0.00
r2SCAN+EpsX+D4, parallel spins  -83275.59887  5.96      12.0             Cr +2.44,+2.44,+2.44,+2.44 Pt +0.00,+0.00,+0.00,+0.00
HSE06+D4, lowest order          -83205.17207  3.598     0.0              Cr +2.40,-2.40,-2.40,+2.40 Pt -0.00,+0.00,+0.00,-0.00

The lowest order's own cell after that relaxation, and its moments over 0.3 μB, polymorph S5
a =  -4.4152   1.8964   0.0010  (Å; length 4.805)
b =   4.4152   5.6893  -0.0011  (Å; length 7.202)
c =  -0.8259  -1.8964 -12.3476  (Å; length 12.520)
element  fractional position   moment (μB)
Cr       0.9741 0.4415 0.8265  +2.44
Cr       0.7610 0.2950 0.1739  -2.44
Cr       0.4741 0.9415 0.8265  -2.44
Cr       0.2610 0.7950 0.1739  +2.44

Starting structure, polymorph S6, as r²SCAN+rVV10 relaxed it
atoms  volume (Å³ an atom)
17     12.172

Our DFT code, linear response in r²SCAN+U, polymorph S6, in a first state, with U in = Cr 4.0 eV, Pt 4.0 eV, cell repeated 2×2×1
Crystal: 68 atoms, lattice volume = 827.706 Å³
Cr (atom 13 and its equivalents): n₀ = 3.9193, χ₀ = -0.1563 eV⁻¹, χ = -0.1056 eV⁻¹, U = 3.069 eV
Cr (atom 14 and its equivalents): n₀ = 3.9193, χ₀ = -0.1563 eV⁻¹, χ = -0.1056 eV⁻¹, U = 3.069 eV
Pt (atom 15 and its equivalents): n₀ = 8.4160, χ₀ = -0.1132 eV⁻¹, χ = -0.0860 eV⁻¹, U = 2.778 eV
Pt (atom 16 and its equivalents): n₀ = 8.4160, χ₀ = -0.1132 eV⁻¹, χ = -0.0860 eV⁻¹, U = 2.778 eV

Our DFT code, linear response in r²SCAN+U, polymorph S6, in the lowest state of the search below, with U in = Cr 3.07 eV, Pt 2.78 eV, cell repeated 2×2×1
Crystal: 68 atoms, lattice volume = 827.706 Å³
Cr (atom 13 and its equivalents): n₀ = 3.9458, χ₀ = -0.1634 eV⁻¹, χ = -0.1086 eV⁻¹, U = 3.084 eV
Cr (atom 14 and its equivalents): n₀ = 3.9458, χ₀ = -0.1634 eV⁻¹, χ = -0.1086 eV⁻¹, U = 3.084 eV
Pt (atom 15 and its equivalents): n₀ = 8.4129, χ₀ = -0.1256 eV⁻¹, χ = -0.0931 eV⁻¹, U = 2.763 eV
Pt (atom 16 and its equivalents): n₀ = 8.4129, χ₀ = -0.1256 eV⁻¹, χ = -0.0931 eV⁻¹, U = 2.764 eV

U by element, polymorph S6. The U used comes from the state before the last search, as the mean over that element's sites, and the last column is how far it moves when recalculated in that search's lowest state
element  U used (eV)  from             change (eV)
Cr       3.07         linear response  0.01
Pt       2.78         linear response  -0.02

Occupation-matrix control in r²SCAN+U, polymorph S6, Cr with 3 electrons: 12 of 12 starts converged, and the lowest 11 end within 1 meV an ion of each other
above lowest (eV an ion)  gap (eV)  moments (μB)
0.0000                    2.75      Cr +2.42,+2.42 Pt +0.00,+0.00

Occupation-matrix control in r²SCAN+U, polymorph S6, Pt with 8 electrons: 12 of 12 starts converged, and the lowest 12 end within 1 meV an ion of each other
above lowest (eV an ion)  gap (eV)  moments (μB)
0.0000                    2.75      Cr +2.42,+2.42 Pt +0.00,+0.00

U-ramping in r²SCAN+U, polymorph S6
share of U  E (eV)        gap (eV)
0           -41655.9677   1.62
0.1         -41655.46885  1.728
0.2         -41654.97541  1.834
0.4         -41654.00402  2.053
0.6         -41653.05234  2.276
0.8         -41652.11939  2.509
1           -41651.20437  2.745

The routes to the ground state at that U, polymorph S6. Each is named for its start, which the run is free to leave. The fillings tried have the nominal charge's count of electrons, or one within an electron of it. Where none of them beat the state that the search began with, an element's lowest filling is that state's
route                          E (eV)        gap (eV)  moments (μB)
lowest of all                  -41651.20437  2.746     Cr +2.42,+2.42 Pt +0.00,+0.00
each element's lowest filling  -41651.20437  2.747     Cr +2.42,+2.42 Pt +0.00,+0.00
Our code's search              -41651.20437  2.746     Cr +2.42,+2.42 Pt +0.00,+0.00
U-ramping                      -41651.20437  2.745     Cr +2.42,+2.42 Pt +0.00,+0.00

The state that goes on, after relaxation of the cell and atoms in r²SCAN+U+D4, polymorph S6
state      atoms  volume (Å³ an atom)  space group  E (eV)       gap (eV)  moments (μB)
filling 1  17     12.411               C2           -41652.3135  2.641     Cr +2.43,+2.43 Pt +0.00,+0.00

The primitive cell to which the supercells and wavevectors below refer, and its spins, polymorph S6
a =   0.0001  -3.8404   0.0002  (Å; length 3.840)
b =  -4.4341   1.9203   0.0071  (Å; length 4.832)
c =  -0.8082   1.9208 -12.3887  (Å; length 12.563)
element  fractional position   moment (μB)
Cr       0.9272 0.5313 0.8263  +2.43
Cr       0.5688 0.4673 0.1740  +2.43

Collinear spin orders in r²SCAN+U, polymorph S6: the lowest 14 of 21, each against parallel spins in its own supercell (rows of the matrix on the primitive cell)
supercell    spins     above parallel (meV a primitive cell)  gap (eV)
102/011/004  udduuddu  -25.195                                3.08
102/013/004  uuuudddd  -25.188                                3.09
101/010/002  uddu      -25.126                                3.11
101/010/002  uudd      -25.095                                3.11
102/011/004  uudduudd  -25.046                                3.09
102/010/003  ududdu    -16.818                                2.95
102/010/003  uuuudd    -16.702                                2.92
101/011/003  uuduud    -16.586                                2.93
102/012/003  uuuudd    -16.581                                2.94
102/012/003  ududdu    -16.530                                2.96
101/011/003  uuuddd    -16.520                                2.96
101/010/004  uuuddddu  -12.679                                2.98
101/010/004  uuuudddd  -12.672                                2.98
101/010/004  ududdudu  -12.501                                2.99

The order that is called the lowest from here on, polymorph S6
uddu in 101/010/002
It lies 0.070 meV a primitive cell above udduuddu in 102/011/004, and is taken because a near-tie goes to the earlier supercell in a fixed list, and to parallel spins.

Heisenberg fit, E = −Σ J s·s′ over pairs of unit spins within 8.75 Å, polymorph S6: 21 orders, rms energy 15.881 meV, rms miss of an order that is left out 0.016 meV
pair   distance (Å)  pairs a cell  J (meV)  error (meV)
Cr–Cr  3.84–3.84     2             -6.404   0.002
Cr–Cr  4.72–4.72     2             0.055    0.003
Cr–Cr  4.83–4.83     4             0.080    0.001
Cr–Cr  6.17–6.19     2             0.034    0.002
Cr–Cr  7.19–7.19     2             -0.001   0.002
Cr–Cr  7.27–7.28     8             0.000    0.001
Cr–Cr  7.68–7.68     2             -0.030   0.002
Cr–Cr  8.12–8.12     1             0.004    0.004

Our DFT code, HSE06, polymorph S6, the lowest order, run in supercell 101/010/002
Crystal: 34 atoms, lattice volume = 421.965 Å³
Magnetization: 0.0000 μB (150.0000 up, 150.0000 down)
Absolute magnetization: 12.4914 μB (∫|ρ↑−ρ↓|, with the PAW one-centre terms)
E sigma→0 (E₀):  -83200.445610 eV

Our DFT code, HSE06, polymorph S6, a rival (uudd in 101/010/002), run in supercell 101/010/002
Crystal: 34 atoms, lattice volume = 421.965 Å³
Magnetization: 0.0000 μB (150.0000 up, 150.0000 down)
Absolute magnetization: 12.4908 μB (∫|ρ↑−ρ↓|, with the PAW one-centre terms)
E sigma→0 (E₀):  -83200.445562 eV

That rival above the lowest order, polymorph S6. It is the closest among the orders that fit one supercell with the lowest, kept their moments before the hybrid and differ from it in the fitted pairs' alignments. The hybrid's difference is rounded to a hundredth of a meV
functional  meV a primitive cell
r²SCAN+U    0.030
HSE06       0.020
other orders that lie below that rival in r²SCAN+U and weren't run in HSE06: 2, the nearest within 0.063 meV of the lowest

Classical Monte Carlo on the fitted couplings, without anisotropy, polymorph S6. The order parameter m is the root of the spins' share in their strongest wavevector, and the other columns are the largest cell's. χ is from the net moment's mean square with nothing subtracted, so in a cell with a net moment it grows with the cell
T (K)  m, 320 spins  m, 1344 spins  m, 3840 spins  C (k_B a spin)  χ (μB/T a spin)  net moment / saturation  wavevector
1.03   0.647         0.746          0.544          0.81            0.00888          0.001                    0.5 0.25 0.167
1.37   0.599         0.538          0.485          0.95            0.00838          0.001                    0.5 0.25 0.333
1.82   0.523         0.380          0.462          0.97            0.00811          0.002                    0.5 0.25 0.333
2.25   0.503         0.389          0.310          1.17            0.0093           0.002                    0.5 0.25 0.167
2.99   0.472         0.304          0.250          1.12            0.00866          0.002                    0.5 0.188 0.333
3.97   0.446         0.294          0.239          1.00            0.00981          0.003                    0.5 0.25 0.167

Peaks in that Monte Carlo, polymorph S6
spins  peak of m's variance (K)  maximum of smoothed C (K)  its height (k_B a spin)
320    1.33                      5.27                       1.12
1344   1.65                      15.2                       1.13
3840   1.66                      13.2                       1.13
peak of m's variance for 8 sets of couplings drawn from the fit's errors, each cooled through half as many temperatures, 320 spins (K): 1.83, 1.83, 1.7, 1.82, 1.64, 1.81, 2.45, 1.75
their standard deviation (K): 0.25
m at the lowest temperature (1.03 K), from the smallest cell to the largest: 0.647, 0.746, 0.544
the largest cell's strongest wavevector at the 7 temperatures below the peak: 0.5 0.25 0.167 at 6; 0.5 0.25 0.333 at 1
its highest m there: 0.559, too low to establish an order with one wavevector

The lowest order after its own relaxation in r²SCAN+U+D4, polymorph S6. A supercell has its own k-mesh, so this energy doesn't compare with the primitive cell's
state         atoms  volume (Å³ an atom)  space group  E (eV)        gap (eV)  moments (μB)
lowest order  34     12.402               C2           -83304.68219  3.17      Cr +2.43,-2.43,-2.43,+2.43 Pt -0.00,+0.00,+0.00,-0.00



Our DFT code, the lowest of the runs with spin–orbit coupling, polymorph S6. Fully relativistic potentials give this energy a zero of its own.
  R²SCAN+U gives a shell that isn't half full too little orbital moment, in an f shell by several times, so its orbital and total
  moments here are unreliable
Magnetization: |M| = 0.0000 μB,  M = (-0.0000, +0.0000, -0.0000) μB
E sigma→0 (E₀):  -83198.049052 eV
--- Hubbard shell moments (per corrected site; Tr N in electrons; μ in μ_B) ---
  shell 0 (Cr): Tr N=3.9408  μ_S=(+0.7696, -0.5829, +2.6098)  μ_L=(-0.0071, +0.0044, -0.0264)  μ=(+0.7624, -0.5785, +2.5834)
  shell 1 (Cr): Tr N=3.9408  μ_S=(-0.7695, +0.5830, -2.6097)  μ_L=(+0.0076, -0.0050, +0.0265)  μ=(-0.7619, +0.5780, -2.5832)
  shell 2 (Pt): Tr N=8.3859  μ_S=(+0.0035, -0.0030, -0.0032)  μ_L=(+0.0033, -0.0007, -0.0017)  μ=(+0.0068, -0.0037, -0.0049)
  shell 3 (Pt): Tr N=8.3860  μ_S=(+0.0004, -0.0036, -0.0000)  μ_L=(+0.0032, -0.0048, -0.0002)  μ=(+0.0036, -0.0085, -0.0002)
  shell 4 (Cr): Tr N=3.9408  μ_S=(-0.7696, +0.5829, -2.6098)  μ_L=(+0.0071, -0.0044, +0.0264)  μ=(-0.7624, +0.5785, -2.5834)
  (the other shells' lines are left out)



Our DFT code, high-frequency dielectric tensor by linear response in HSE06, polymorph S6, and the hybrid's share of exact exchange
  2.580    0.005    0.058
  0.005    2.693    0.008
  0.058    0.008    2.857
3 / trace = 3 / 8.130 = 0.369
Our DFT code warned that the k-mesh looks too coarse for this response.

On the structure relaxed in r2SCAN+EpsX+D4, polymorph S6 (34 atoms, C2, 12.147 Å³ an atom). The gaps are between the points of a coarse k-mesh, and so are upper limits
method and order                E (eV)        gap (eV)  net moment (μB)  moments (μB)
r2SCAN+EpsX+D4, lowest order    -83275.6293   6.175     0.0              Cr +2.44,-2.44,-2.44,+2.44 Pt -0.00,+0.00,+0.00,-0.00
r2SCAN+EpsX+D4, parallel spins  -83275.58093  5.961     12.0             Cr +2.44,+2.44,+2.44,+2.44 Pt +0.00,+0.00,+0.00,+0.00
HSE06+D4, lowest order          -83205.1472   3.588     0.0              Cr +2.40,-2.40,-2.40,+2.40 Pt -0.00,+0.00,+0.00,-0.00

The lowest order's own cell after that relaxation, and its moments over 0.3 μB, polymorph S6
a =  -4.4111   1.8964   0.0025  (Å; length 4.801)
b =   4.4111   5.6891  -0.0025  (Å; length 7.199)
c =  -0.8170  -1.8964 -12.3428  (Å; length 12.514)
element  fractional position   moment (μB)
Cr       0.9828 0.4507 0.8265  +2.44
Cr       0.7704 0.3039 0.1738  -2.44
Cr       0.4828 0.9507 0.8265  -2.44
Cr       0.2704 0.8039 0.1738  +2.44
